# Inelastic neutron scattering: Zr2Si3Se9O, polymorph S4

The nominal charges in Zr2Si3Se9O are Zr +4, Si +4, Se -2 and O -2.

Inelastic neutron scattering of polymorph S4: peaks of a powder's coherent one-phonon spectrum at 20 K, from the learned potential's phonons, averaged over Q from 2 to 10 1/Å
A peak is a bin, 1.30 meV wide, that stands over three combined standard errors above the dip between it and any higher one. The search starts after the first bin that lies wholly above 0.1 THz, and at most the ten highest are listed. The spectrum is highest at 1.9 meV, with S = 0.2170 ±0.0126, but that bin doesn't pass this test, so the table omits it.
| Energy (meV) | THz | S (fm² per meV and atom) | Standard error of S over ten batches of directions |
| --- | --- | --- | --- |
| 5.8 | 1.41 | 0.2049 | ±0.0053 |
| 12.3 | 2.98 | 0.2022 | ±0.0017 |
| 17.5 | 4.23 | 0.1243 | ±0.0021 |
| 20.1 | 4.86 | 0.1079 | ±0.0017 |
| 26.6 | 6.43 | 0.0907 | ±0.0014 |
| 29.2 | 7.05 | 0.0467 | ±0.0006 |
| 31.8 | 7.68 | 0.0344 | ±0.0008 |
| 37.0 | 8.93 | 0.0417 | ±0.0011 |
| 51.2 | 12.38 | 0.0198 | ±0.0002 |
| 57.7 | 13.95 | 0.0108 | ±0.0004 |

Limits and warnings
The bars cover the sampling alone. Incoherent scattering, absorption, scattering by several phonons and the modes' widths are left out, as is which Q and E an instrument can reach.
No separate long-range electric term is added to the phonons, so the splitting of longitudinal from transverse optical modes is missing at Γ and rough near it.

Wall time and hardware
The phonons, the pair distributions and the neutron spectra together, in the learned potential, for S4 (30 atoms in the cell): 22 s on one H100 and 20 CPU cores, both shared with up to five other calculations.
